# A search under pressure: YbTi6CoSbAuF36

DFT here is VASP in r²SCAN+rVV10.

YbF3 at 5 GPa, as DFT relaxed it:
Pnma; a 6.200, b 6.692, c 4.250, α 90.0, β 90.0, γ 90.0
Yb 4c 0.631 0.250 0.435
F 4c 0.980 0.250 0.584
F 8d 0.167 0.562 0.882
Yb has 9 F at 2.23–2.40 Å.

VASP's OSZICAR for YbF3 at 5 GPa, and the stress from its OUTCAR, to which the script adds a correction for the finite basis (the Pulay stress):
       N       E                     dE             d eps       ncg     rms          rms(c)
DAV:   1    -0.239438171157E+03   -0.23944E+03   -0.79654E-05 22080   0.464E-02    0.511E-02
DAV:   2    -0.239438173348E+03   -0.21906E-05   -0.17710E-05 17320   0.174E-02    0.516E-02
DAV:   3    -0.239438173577E+03   -0.22934E-06   -0.26435E-06 13460   0.122E-02    0.517E-02
DAV:   4    -0.239438173699E+03   -0.12133E-06   -0.78597E-07 10940   0.749E-03    0.539E-02
DAV:   5    -0.239438173441E+03    0.25764E-06   -0.47188E-07 10710   0.121E-02
   1 F= -.23943817E+03 E0= -.23943817E+03  d E =-.832861E-45  mag=     4.0000
  in kB      41.41671    41.36904    41.37569     0.00000     0.00000     0.00000
  external pressure =       41.39 kB  Pullay stress =        0.00 kB

Au at 5 GPa, as DFT relaxed it:
Fm-3m; a 4.064, b 4.064, c 4.064, α 90.0, β 90.0, γ 90.0
Au 4b 0.500 0.000 0.000
Au has 12 neighbours at 2.87 Å.

VASP's OSZICAR for Au at 5 GPa, and the stress from its OUTCAR, to which the script adds a correction for the finite basis (the Pulay stress):
       N       E                     dE             d eps       ncg     rms          rms(c)
DAV:   1    -0.494329528897E+02   -0.49433E+02   -0.59510E-01  8040   0.126E+01    0.528E+00
DAV:   2    -0.494201886384E+02    0.12764E-01   -0.84858E-03  7920   0.176E+00    0.349E+00
DAV:   3    -0.494195470282E+02    0.64161E-03   -0.33742E-03  7928   0.841E-01    0.624E-01
DAV:   4    -0.494194252629E+02    0.12177E-03   -0.28047E-04  7376   0.450E-01    0.304E-02
DAV:   5    -0.494194348966E+02   -0.96337E-05   -0.14398E-05  6760   0.379E-02    0.184E-02
DAV:   6    -0.494194370840E+02   -0.21874E-05   -0.35149E-07  6280   0.139E-02    0.121E-03
DAV:   7    -0.494194371557E+02   -0.71674E-07   -0.77741E-08  3824   0.277E-03
   1 F= -.49419437E+02 E0= -.49418959E+02  d E =-.955955E-03
  in kB      51.37850    51.37850    51.37850    -0.00000    -0.00000    -0.00000
  external pressure =       51.38 kB  Pullay stress =        0.00 kB

CoSb2F12 at 5 GPa, as DFT relaxed it:
P-1; a 4.729, b 5.214, c 8.182, α 105.2, β 90.1, γ 117.0
Co 1g 0.000 0.500 0.500
Sb 2i 0.229 0.982 0.225
F 2i 0.790 0.745 0.214
F 2i 0.198 0.249 0.123
F 2i 0.711 0.239 0.633
F 2i 0.783 0.760 0.556
F 2i 0.314 0.765 0.712
F 2i 0.703 0.257 0.965
Co has 6 F at 2.00–2.01 Å; Sb has 6 F at 1.85–1.96 Å.

VASP's OSZICAR for CoSb2F12 at 5 GPa, and the stress from its OUTCAR, to which the script adds a correction for the finite basis (the Pulay stress):
       N       E                     dE             d eps       ncg     rms          rms(c)
DAV:   1     0.281039292858E+04    0.28104E+04   -0.59488E+04 31256   0.134E+04
DAV:   2     0.804829682877E+03   -0.20056E+04   -0.18011E+04 29576   0.283E+03
DAV:   3    -0.217494146831E+02   -0.82658E+03   -0.78353E+03 31610   0.864E+02
DAV:   4    -0.178496448843E+03   -0.15675E+03   -0.15329E+03 31258   0.374E+02
DAV:   5    -0.195345810610E+03   -0.16849E+02   -0.16568E+02 31592   0.114E+02
DAV:   6    -0.197090071437E+03   -0.17443E+01   -0.17223E+01 30272   0.375E+01    0.571E+01
DAV:   7    -0.138067778617E+03    0.59022E+02   -0.93642E+01 29016   0.225E+02    0.372E+01
DAV:   8    -0.134871370424E+03    0.31964E+01   -0.13520E+01 28368   0.194E+02    0.281E+01
DAV:   9    -0.134109935483E+03    0.76143E+00   -0.10232E+01 30240   0.160E+02    0.173E+01
DAV:  10    -0.134696433067E+03   -0.58650E+00   -0.55219E+00 30880   0.724E+01    0.112E+01
DAV:  11    -0.134823082403E+03   -0.12665E+00   -0.13760E+00 30920   0.202E+01    0.374E+00
DAV:  12    -0.134682827066E+03    0.14026E+00   -0.48448E-01 29520   0.263E+01    0.197E+00
DAV:  13    -0.134670049679E+03    0.12777E-01   -0.15852E-01 31336   0.110E+01    0.885E-01
DAV:  14    -0.134674512460E+03   -0.44628E-02   -0.31181E-02 30584   0.557E+00    0.428E-01
DAV:  15    -0.134675667271E+03   -0.11548E-02   -0.46116E-03 30336   0.252E+00    0.196E-01
DAV:  16    -0.134675989765E+03   -0.32249E-03   -0.12547E-03 31368   0.901E-01    0.161E-01
DAV:  17    -0.134676242756E+03   -0.25299E-03   -0.22695E-04 24544   0.500E-01    0.994E-02
DAV:  18    -0.134676435954E+03   -0.19320E-03   -0.36909E-04 27832   0.680E-01    0.155E-01
DAV:  19    -0.134676516098E+03   -0.80144E-04   -0.92186E-05 22648   0.214E-01    0.612E-02
DAV:  20    -0.134676546968E+03   -0.30871E-04   -0.76232E-05 19368   0.376E-01    0.525E-02
DAV:  21    -0.134676571140E+03   -0.24172E-04   -0.40873E-05 20536   0.123E-01    0.287E-02
DAV:  22    -0.134676583054E+03   -0.11914E-04   -0.12784E-05 16880   0.171E-01    0.250E-02
DAV:  23    -0.134676601186E+03   -0.18133E-04   -0.27845E-05 18816   0.175E-01    0.259E-02
DAV:  24    -0.134676617503E+03   -0.16316E-04   -0.51252E-05 18848   0.261E-01    0.182E-02
DAV:  25    -0.134676629700E+03   -0.12197E-04   -0.62476E-05 20704   0.230E-01    0.136E-02
DAV:  26    -0.134676631849E+03   -0.21498E-05   -0.36266E-05 18904   0.101E-01
   1 F= -.13467663E+03 E0= -.13467663E+03  d E =-.329482E-31  mag=     3.0000
  in kB      42.95433    42.85631    42.69242    -0.03199    -0.05419     0.06825
  external pressure =       42.83 kB  Pullay stress =        0.00 kB

CoAu2F8 at 5 GPa, as DFT relaxed it:
P21/c; a 4.714, b 10.507, c 6.991, α 90.0, β 131.1, γ 90.0
Co 2b 0.500 0.500 0.500
Au 4e 0.707 0.681 0.985
F 4e 0.618 0.229 0.331
F 4e 0.154 0.149 0.855
F 4e 0.959 0.099 0.180
F 4e 0.422 0.016 0.681
Co has 6 F at 1.94–2.01 Å; Au has 4 F at 1.92–1.97 Å.

VASP's OSZICAR for CoAu2F8 at 5 GPa, and the stress from its OUTCAR, to which the script adds a correction for the finite basis (the Pulay stress):
       N       E                     dE             d eps       ncg     rms          rms(c)
DAV:   1     0.654353002323E+04    0.65435E+04   -0.11534E+05 23700   0.332E+03
DAV:   2     0.119695300702E+04   -0.53466E+04   -0.49584E+04 20784   0.145E+03
DAV:   3    -0.185695599609E+03   -0.13826E+04   -0.12807E+04 28216   0.822E+02
DAV:   4    -0.407724799380E+03   -0.22203E+03   -0.20529E+03 28792   0.377E+02
DAV:   5    -0.433483877844E+03   -0.25759E+02   -0.24713E+02 29088   0.142E+02
DAV:   6    -0.436869573986E+03   -0.33857E+01   -0.32932E+01 29088   0.610E+01    0.724E+01
DAV:   7    -0.311097205915E+03    0.12577E+03   -0.92238E+01 26056   0.178E+02    0.518E+01
DAV:   8    -0.305006783742E+03    0.60904E+01   -0.35315E+01 27160   0.164E+02    0.679E+01
DAV:   9    -0.301063473076E+03    0.39433E+01   -0.12780E+01 29120   0.497E+01    0.370E+01
DAV:  10    -0.302443400794E+03   -0.13799E+01   -0.35092E+00 28184   0.204E+01    0.314E+01
DAV:  11    -0.303588371152E+03   -0.11450E+01   -0.90827E+00 25192   0.852E+01    0.364E+01
DAV:  12    -0.302415177979E+03    0.11732E+01   -0.25998E+00 29080   0.195E+01    0.236E+01
DAV:  13    -0.302802158204E+03   -0.38698E+00   -0.27846E+00 27256   0.271E+01    0.141E+01
DAV:  14    -0.302973403556E+03   -0.17125E+00   -0.38672E-01 29008   0.834E+00    0.107E+01
DAV:  15    -0.303060998305E+03   -0.87595E-01   -0.90282E-02 28576   0.344E+00    0.773E+00
DAV:  16    -0.303138944211E+03   -0.77946E-01   -0.23078E-01 28632   0.664E+00    0.340E+00
DAV:  17    -0.303174549101E+03   -0.35605E-01   -0.10968E-01 28924   0.458E+00    0.157E+00
DAV:  18    -0.303181851722E+03   -0.73026E-02   -0.13204E-02 28936   0.216E+00    0.119E+00
DAV:  19    -0.303183319442E+03   -0.14677E-02   -0.92241E-03 27392   0.280E+00    0.582E-01
DAV:  20    -0.303183862156E+03   -0.54271E-03   -0.33144E-03 28720   0.103E+00    0.501E-01
DAV:  21    -0.303184249549E+03   -0.38739E-03   -0.97293E-04 27976   0.612E-01    0.222E-01
DAV:  22    -0.303184512969E+03   -0.26342E-03   -0.64451E-04 21120   0.580E-01    0.144E-01
DAV:  23    -0.303184733381E+03   -0.22041E-03   -0.74032E-04 24920   0.507E-01    0.179E-01
DAV:  24    -0.303184911701E+03   -0.17832E-03   -0.25581E-04 19328   0.304E-01    0.160E-01
DAV:  25    -0.303185204190E+03   -0.29249E-03   -0.11308E-03 21304   0.674E-01    0.109E-01
DAV:  26    -0.303185340317E+03   -0.13613E-03   -0.55523E-04 21752   0.433E-01    0.925E-02
DAV:  27    -0.303185402411E+03   -0.62093E-04   -0.20803E-04 17840   0.267E-01    0.647E-02
DAV:  28    -0.303185425409E+03   -0.22998E-04   -0.86671E-05 16160   0.178E-01    0.457E-02
DAV:  29    -0.303185450524E+03   -0.25115E-04   -0.50108E-05 14032   0.173E-01    0.294E-02
DAV:  30    -0.303185473271E+03   -0.22747E-04   -0.86481E-05 15224   0.172E-01    0.256E-02
DAV:  31    -0.303185484687E+03   -0.11416E-04   -0.68076E-05 15272   0.155E-01    0.173E-02
DAV:  32    -0.303185492781E+03   -0.80937E-05   -0.39390E-05 12360   0.120E-01    0.148E-02
DAV:  33    -0.303185501065E+03   -0.82836E-05   -0.29439E-05 12648   0.960E-02    0.161E-02
DAV:  34    -0.303185504721E+03   -0.36562E-05   -0.19087E-05 11616   0.638E-02
   1 F= -.30318550E+03 E0= -.30318550E+03  d E =-.880922E-85  mag=     6.0002
  in kB      43.41618    43.79575    43.68818     0.00000     0.00000    -0.40499
  external pressure =       43.63 kB  Pullay stress =        0.00 kB

TiCoF6 at 5 GPa, as DFT relaxed it:
R-3; a 4.741, b 4.741, c 13.471, α 90.0, β 90.0, γ 120.0
Ti 3b 0.333 0.667 0.167
Co 3a 0.000 0.000 0.000
F 18f 0.652 0.664 0.247
Ti has 6 F at 1.86 Å; Co has 6 F at 1.98 Å.

VASP's OSZICAR for TiCoF6 at 5 GPa, and the stress from its OUTCAR, to which the script adds a correction for the finite basis (the Pulay stress):
       N       E                     dE             d eps       ncg     rms          rms(c)
DAV:   1     0.129307563661E+04    0.12931E+04   -0.41930E+04111260   0.311E+03
DAV:   2     0.865584881548E+02   -0.12065E+04   -0.11188E+04 94372   0.128E+03
DAV:   3    -0.100527328597E+03   -0.18709E+03   -0.18225E+03114205   0.526E+02
DAV:   4    -0.112125791813E+03   -0.11598E+02   -0.11320E+02112907   0.145E+02
DAV:   5    -0.112855056038E+03   -0.72926E+00   -0.70385E+00104271   0.298E+01
DAV:   6    -0.112952017269E+03   -0.96961E-01   -0.94940E-01101921   0.106E+01    0.261E+01
DAV:   7    -0.745440016279E+02    0.38408E+02   -0.80490E+01 99608   0.159E+02    0.160E+01
DAV:   8    -0.715361430074E+02    0.30079E+01   -0.60806E+00108748   0.435E+01    0.908E+00
DAV:   9    -0.704853341986E+02    0.10508E+01   -0.66746E+00108314   0.495E+01    0.631E+00
DAV:  10    -0.705548008270E+02   -0.69467E-01   -0.39438E+00107543   0.353E+01    0.445E+00
DAV:  11    -0.706719373394E+02   -0.11714E+00   -0.77506E-01112004   0.163E+01    0.317E+00
DAV:  12    -0.705803253564E+02    0.91612E-01   -0.18096E-01110585   0.127E+01    0.158E+00
DAV:  13    -0.705772346803E+02    0.30907E-02   -0.12184E-01112025   0.126E+01    0.507E-01
DAV:  14    -0.705819340916E+02   -0.46994E-02   -0.96806E-03112676   0.157E+00    0.277E-01
DAV:  15    -0.705820108174E+02   -0.76726E-04   -0.35019E-03100452   0.124E+00    0.978E-02
DAV:  16    -0.705821687212E+02   -0.15790E-03   -0.29053E-04111776   0.336E-01    0.419E-02
DAV:  17    -0.705822047616E+02   -0.36040E-04   -0.13331E-04108780   0.183E-01    0.241E-02
DAV:  18    -0.705822049378E+02   -0.17623E-06   -0.41204E-05 65968   0.171E-01    0.703E-03
DAV:  19    -0.705822096131E+02   -0.46752E-05   -0.10847E-05 59781   0.555E-02    0.603E-03
DAV:  20    -0.705822115754E+02   -0.19623E-05   -0.17761E-06 44336   0.402E-02
   1 F= -.70582212E+02 E0= -.70559748E+02  d E =-.449273E-01  mag=     3.0000
  in kB      36.38664    36.38664    36.14733    -0.00133     0.00000     0.00000
  external pressure =       36.31 kB  Pullay stress =        0.00 kB

TiF4 at 5 GPa, as DFT relaxed it:
P212121; a 4.675, b 5.319, c 8.737, α 90.0, β 90.0, γ 90.0
Ti 4a 0.803 0.592 0.872
F 4a 0.493 0.120 0.748
F 4a 0.988 0.877 0.754
F 4a 0.654 0.853 0.003
F 4a 0.680 0.363 0.997
Ti has 6 F at 1.73–2.03 Å.

VASP's OSZICAR for TiF4 at 5 GPa, and the stress from its OUTCAR, to which the script adds a correction for the finite basis (the Pulay stress):
       N       E                     dE             d eps       ncg     rms          rms(c)
DAV:   1    -0.181725727175E+03   -0.18173E+03   -0.54404E+00  6984   0.671E+01    0.116E+01
DAV:   2    -0.177637653824E+03    0.40881E+01   -0.66215E+00  6872   0.514E+01    0.349E+00
DAV:   3    -0.177573788839E+03    0.63865E-01   -0.85851E-01  7328   0.133E+01    0.133E+00
DAV:   4    -0.177562537221E+03    0.11252E-01   -0.39943E-01  6832   0.609E+00    0.847E-01
DAV:   5    -0.177551216112E+03    0.11321E-01   -0.11942E-01  6728   0.381E+00    0.423E-01
DAV:   6    -0.177550048989E+03    0.11671E-02   -0.51802E-03  6888   0.782E-01    0.224E-01
DAV:   7    -0.177549153427E+03    0.89556E-03   -0.53115E-03  6272   0.663E-01    0.406E-02
DAV:   8    -0.177549162598E+03   -0.91715E-05   -0.46908E-04  7304   0.215E-01    0.176E-02
DAV:   9    -0.177549166552E+03   -0.39539E-05   -0.75807E-06  2808   0.399E-02
   1 F= -.17754917E+03 E0= -.17754917E+03  d E =-.178131E-54
  in kB      41.62338    41.76289    41.70877     0.00000     0.00000     0.00000
  external pressure =       41.70 kB  Pullay stress =        0.00 kB
